# HSE06 under pressure for F3-1: KRbTlV3Cl9

Its self-consistent runs, the preliminary ones and those for corrections included. Energies and band edges depend on the cutoff and k-points, and different programs and functionals share no zero. A gap that is reported also takes in k-points off these meshes
| Program | Functional | Cutoff (eV) | Cell | Å³/atom | k-points | Energy (eV) | Band edges on its mesh (eV) | Pressure (GPa) | Largest force (eV/Å) |
| --- | --- | --- | --- | --- | --- | --- | --- | --- | --- |
| Our DFT code | r2scan+rvv10 (spin) | 500 | Rb2K2Tl2V6Cl18 | 24.949 | 32 | −69591.32415 | 5.6257 8.0504 | −0.583 | 0.0004 |
| Our DFT code | r2scan+rvv10 (spin) | 500 | Rb2K2Tl2V6Cl18 | 25.200 | 32 | −69591.31276 | 5.5274 7.9524 | −0.794 | 0.0009 |
| Our DFT code | r2scan+rvv10 (spin) | 500 | Rb2K2Tl2V6Cl18 | 25.200 | 32 | −69591.23747 | 5.5039 7.9489 | −0.809 | 0.0006 |
| Our DFT code | r2scan+rvv10 (spin) | 500 | Rb2K2Tl2V6Cl18 | 25.200 | 32 | −69591.31246 | 5.5237 7.9470 | −0.796 | 0.0009 |
| Our DFT code | r2scan+rvv10 (spin) | 500 | Rb2K2Tl2V6Cl18 | 24.949 | 32 | −69591.31493 | 5.6261 8.0483 | −0.592 | 0.0013 |
| Our DFT code | r2scan+rvv10 (spin) | 500 | Rb2K2Tl2V6Cl18 | 24.455 | 32 | −69591.35963 | 5.8457 8.2547 | −0.105 | 0.0013 |
| Our DFT code | r2scan+rvv10 (spin) | 500 | Rb2K2Tl2V6Cl18 | 25.453 | 32 | −69591.24554 | 5.4111 7.8415 | −1.005 | 0.0018 |
| Our DFT code | r2scan+rvv10 (spin) | 500 | Rb2K2Tl2V6Cl18 | 24.455 | 32 | −69591.36126 | 5.8462 8.2547 | −0.105 | 0.0013 |
| Our DFT code | r2scan+rvv10 (spin) | 500 | Rb2K2Tl2V6Cl18 | 25.453 | 32 | −69591.24384 | 5.4105 7.8414 | −1.005 | 0.0018 |
| Our DFT code | hse06 (spin) | 500 | Rb2K2Tl2V6Cl18 | 24.949 | 5 | −69474.34044 | 4.5872 8.5955 |  |  |
| Our DFT code | r2scan+rvv10 (spin) | 500 | Rb2K2Tl2V6Cl18 | 24.455 | 32 | −69591.36126 | 5.8463 8.2547 |  |  |
| Our DFT code | r2scan+rvv10 (spin) | 500 | Rb2K2Tl2V6Cl18 | 24.949 | 32 | −69591.32415 | 5.6258 8.0504 |  |  |
| Our DFT code | r2scan+rvv10 (spin) | 500 | Rb2K2Tl2V6Cl18 | 25.453 | 32 | −69591.24384 | 5.4106 7.8413 |  |  |
| Our DFT code | hse06 (spin) | 500 | Rb2K2Tl2V6Cl18 | 24.455 | 5 | −69474.22113 | 4.8138 8.8355 |  |  |
| Our DFT code | hse06 (spin) | 500 | Rb2K2Tl2V6Cl18 | 24.949 | 5 | −69474.34364 | 4.5915 8.6046 |  |  |
| Our DFT code | hse06 (spin) | 500 | Rb2K2Tl2V6Cl18 | 25.453 | 5 | −69474.42274 | 4.3743 8.3787 |  |  |
